# Phonons of SnO2 in DFT: Sn4B6Pb5O18

Calculated with VASP (r²SCAN+rVV10) and phonopy.

## The displacements

| Run | Atom | Displacement (Å) | Energy above the undisplaced cell (meV) | Restoring force over displacement (eV/Å²) | Electronic steps |
| --- | --- | --- | --- | --- | --- |
| 1 | O 1 | 0.0000 0.0190 −0.0064 | 3.83 | 14.838 | 9 |
| 2 | O 1 | 0.0179 −0.0089 0.0000 | 5.30 | 23.155 | 10 |
| 3 | O 1 | −0.0089 0.0000 −0.0179 | 4.08 | 16.448 | 12 |
| 4 | O 27 | 0.0000 0.0190 −0.0064 | 3.83 | 14.922 | 13 |
| 5 | O 27 | 0.0179 −0.0089 0.0000 | 2.10 | 6.469 | 12 |
| 6 | O 27 | −0.0089 0.0000 −0.0179 | 3.92 | 15.640 | 20 |
| 7 | Sn 53 | 0.0000 0.0190 −0.0064 | 5.54 | 23.678 | 10 |
| 8 | Sn 53 | 0.0179 −0.0089 0.0000 | 5.74 | 24.800 | 18 |
| 9 | Sn 53 | −0.0089 0.0000 −0.0179 | 7.05 | 31.310 | 11 |
| 10 | Sn 66 | 0.0000 0.0190 −0.0064 | 5.52 | 23.724 | 19 |
| 11 | Sn 66 | 0.0179 −0.0089 0.0000 | 4.90 | 20.494 | 12 |
| 12 | Sn 66 | −0.0089 0.0000 −0.0179 | 7.08 | 31.325 | 15 |
| 13 | O 1 | 0.0000 −0.0190 0.0064 | 3.71 | 14.833 | 19 |
| 14 | O 1 | −0.0179 0.0089 0.0000 | 5.41 | 22.452 | 11 |
| 15 | O 1 | 0.0089 0.0000 0.0179 | 3.91 | 15.672 | 17 |
| 16 | O 27 | 0.0000 −0.0190 0.0064 | 3.67 | 14.743 | 23 |
| 17 | O 27 | −0.0179 0.0089 0.0000 | 1.81 | 6.437 | 18 |
| 18 | O 27 | 0.0089 0.0000 0.0179 | 4.07 | 16.508 | 12 |
| 19 | Sn 53 | 0.0000 −0.0190 0.0064 | 5.51 | 23.724 | 5 |
| 20 | Sn 53 | −0.0179 0.0089 0.0000 | 5.76 | 24.804 | 14 |
| 21 | Sn 53 | 0.0089 0.0000 0.0179 | 7.05 | 31.342 | 19 |
| 22 | Sn 66 | 0.0000 −0.0190 0.0064 | 5.38 | 23.768 | 14 |
| 23 | Sn 66 | −0.0179 0.0089 0.0000 | 4.87 | 20.510 | 18 |
| 24 | Sn 66 | 0.0089 0.0000 0.0179 | 7.05 | 31.369 | 24 |

## The run that the report quotes

```
DAV:  13    -0.108341436498E+04    0.35238E-04   -0.40234E-03 11360   0.787E-01    0.129E-01
DAV:  14    -0.108341441395E+04   -0.48967E-04   -0.52179E-04 11208   0.352E-01    0.240E-01
DAV:  15    -0.108341442755E+04   -0.13599E-04   -0.62164E-05  8752   0.924E-02    0.264E-01
DAV:  16    -0.108341445141E+04   -0.23864E-04   -0.14410E-06  4768   0.107E-01    0.250E-01
DAV:  17    -0.108341444778E+04    0.36334E-05   -0.75888E-06  6264   0.215E-01    0.312E-02
DAV:  18    -0.108341443971E+04    0.80724E-05   -0.39118E-05  9912   0.522E-02    0.342E-02
DAV:  19    -0.108341443823E+04    0.14761E-05   -0.16481E-06  4352   0.404E-02
   1 F= -.10834144E+04 E0= -.10834144E+04  d E =-.118189E-23
```

```
  FREE ENERGIE OF THE ION-ELECTRON SYSTEM (eV)
  ---------------------------------------------------
  free  energy   TOTEN  =     -1083.41443823 eV

  energy  without entropy=    -1083.41443823  energy(sigma->0) =    -1083.41443823
 POSITION                                       TOTAL-FORCE (eV/Angst)
 -----------------------------------------------------------------------------------
      5.66872     -0.92184     -8.00111         0.043323     -0.034207      0.035548
      5.66872     -0.92184     -4.80067         0.018850     -0.015133     -0.005971
      5.66872     -0.92184     -1.60022         0.006402     -0.006301     -0.002321
      0.92184     -0.92184     -8.00111        -0.003823      0.004473      0.001027
      0.92184      3.82504     -8.00111        -0.003111     -0.006696      0.016914
      0.92184      3.82504     -4.80067        -0.008226     -0.003051     -0.013285
      0.92184      3.82504     -1.60022        -0.008323      0.010671     -0.014718
      5.66872      3.82504     -8.00111         0.003208      0.003815     -0.003779
      5.66872      3.82504     -4.80067         0.003715     -0.003571     -0.003338
      0.92184      3.82504    -11.20155         0.010659     -0.004490     -0.003870
      0.92184     -0.92184     -4.80067        -0.000971      0.000305     -0.002498
      0.92184      8.57192     -4.80067         0.003893     -0.015340     -0.010655
     -3.82504      8.57192    -11.20155         0.005454     -0.008014      0.016222
     -0.92184      0.92184     -8.00111         0.036163     -0.027339      0.034634
     -0.92184      0.92184     -4.80067        -0.014864      0.017625     -0.015701
      8.57192     -3.82504     -1.60022        -0.015506      0.004131     -0.013048
      3.82504     -3.82504     -8.00111        -0.009567      0.000354      0.016471
      3.82504      0.92184     -8.00111        -0.011430      0.011468      0.000862
      3.82504      0.92184     -4.80067        -0.000218      0.000717     -0.002291
      3.82504      0.92184     -1.60022         0.012035     -0.008496     -0.006471
     -0.92184      5.66872     -8.00111        -0.001717     -0.001424      0.016528
     -0.92184      5.66872     -4.80067        -0.003403     -0.008499     -0.011124
      3.82504      0.92184    -11.20155        -0.007897      0.006719     -0.002923
      3.82504      5.66872     -8.00111         0.003664      0.002084     -0.004350
      3.82504      5.66872     -4.80067        -0.004006      0.003619     -0.003434
     -0.92184      5.66872    -11.20155        -0.003518      0.010511     -0.004111
     -3.29528      1.45160     -9.60133         0.051658      0.040800      0.107139
      6.19848     -3.29528     -6.40089        -0.011992     -0.021843      0.081569
      6.19848     -3.29528     -3.20044        -0.002744     -0.002283     -0.009629
      6.19848      6.19848     -3.20044        -0.004790     -0.003343     -0.000757
      1.45160      1.45160     -9.60133        -0.007225     -0.006363      0.005919
      1.45160      1.45160     -6.40089        -0.011221     -0.003018     -0.000823
      1.45160      1.45160     -3.20044        -0.006723     -0.005794     -0.017005
     -3.29528      6.19848     -9.60133         0.000036      0.003911      0.002008
      6.19848      1.45160     -6.40089         0.001430     -0.001340      0.003826
      6.19848      1.45160     -3.20044        -0.002082     -0.006450     -0.004173
      1.45160      6.19848     -9.60133        -0.004449     -0.003324      0.003025
      1.45160      6.19848     -6.40089        -0.005510     -0.007371     -0.002682
      1.45160      6.19848     -3.20044        -0.003613     -0.003827     -0.003984
     -1.45160      3.29528     -9.60133        -0.002911     -0.012275      0.079331
     -1.45160      3.29528     -6.40089         0.067581      0.058344      0.121626
      8.04216     -1.45160     -3.20044        -0.000184      0.001786     -0.016736
      3.29528     -1.45160     -9.60133        -0.004760      0.004515     -0.000797
      3.29528      3.29528     -9.60133         0.001985      0.004118      0.003822
      3.29528      3.29528     -6.40089         0.001713      0.003824     -0.000559
      3.29528      3.29528     -3.20044         0.004248      0.005283     -0.010152
     -1.45160      8.04216     -9.60133         0.006905      0.011249      0.002000
     -1.45160      8.04216     -6.40089         0.002602      0.003311     -0.003621
      8.04216      3.29528     -3.20044         0.001973      0.000334     -0.002206
      3.29528     -1.45160     -6.40089         0.000036      0.001274      0.006192
      3.29528     -1.45160     -3.20044         0.004317      0.001245     -0.003250
     -1.45160     -1.45160     -9.60133         0.008412      0.006134      0.004237
     -2.36458      2.37344     -7.98318        -0.200305      0.021069     -0.600239
      7.12032     -2.37344     -4.80067        -0.022662     -0.011018      0.113306
      7.12032     -2.37344     -1.60022         0.008690     -0.003780      0.012495
      2.37344     -2.37344     -8.00111         0.009938     -0.004949     -0.004060
      2.37344      2.37344     -8.00111         0.013238     -0.004086     -0.006157
      2.37344      2.37344     -4.80067         0.005484     -0.003481      0.013522
      2.37344      2.37344     -1.60022        -0.019425     -0.009801      0.111558
     -2.37344      7.12032     -8.00111        -0.002069     -0.005604     -0.002151
      7.12032      2.37344     -4.80067        -0.004187      0.009426      0.004181
      2.37344      2.37344    -11.20155        -0.001249      0.003166     -0.003201
      2.37344     -2.37344     -4.80067        -0.000980      0.003363     -0.002473
      2.37344      7.12032     -4.80067        -0.002352      0.008337      0.002586
     -2.37344      7.12032    -11.20155        -0.005945     -0.005558     -0.001667
     -0.00000      0.00000     -9.60133        -0.005428      0.002068     -0.023117
      0.00000     -0.00000     -6.40089         0.025918     -0.028032      0.006619
      0.00000      0.00000     -3.20044         0.009537      0.000237      0.020343
      0.00000      0.00000      0.00000         0.044351      0.047588      0.000167
      4.74688      0.00000     -9.60133         0.022020     -0.028235      0.007428
      4.74688      0.00000     -6.40089        -0.004259      0.000379     -0.027495
      4.74688     -0.00000     -3.20044        -0.006738      0.010110      0.014488
      0.00000      4.74688     -9.60133        -0.026459     -0.023535     -0.018311
      0.00000      4.74688     -6.40089         0.044075      0.047941      0.002431
      0.00000      4.74688     -3.20044         0.012475      0.000653      0.022750
      4.74688      4.74688     -9.60133        -0.023887     -0.022041     -0.016137
      4.74688      4.74688     -6.40089        -0.003987     -0.002902      0.008977
      4.74688      4.74688     -3.20044        -0.001273     -0.004144      0.005518
 -----------------------------------------------------------------------------------
    total drift:                               -0.000607      0.000258     -0.001061
```

## Frequencies at the wave vectors that the supercell holds, in THz

(0.231, 0.308, −0.385): 2.93 3.92 5.12 5.67 6.66 7.06 7.22 7.53 9.22 9.77 15.08 15.38 15.78 16.47 18.02 18.72 22.04 22.50

(−0.308, −0.077, −0.154): 3.15 3.47 5.84 6.01 6.50 7.29 7.70 7.87 8.36 9.84 15.93 16.05 16.28 17.24 18.09 20.01 20.36 22.24

(0.077, −0.231, −0.462): 3.24 3.68 4.05 4.48 5.92 6.05 7.44 7.67 10.37 10.58 14.15 14.26 15.68 15.95 18.28 18.38 22.71 22.88

(0.385, −0.154, −0.308): 3.47 4.12 4.85 5.78 6.88 7.45 7.91 8.64 8.96 9.34 14.97 15.88 16.59 16.82 18.44 19.51 21.20 21.93

(0.462, −0.385, 0.231): 3.48 3.73 5.07 5.67 7.25 7.45 7.77 8.10 9.35 9.72 14.75 15.66 16.86 16.97 18.14 18.98 21.57 21.69

(−0.154, 0.462, −0.077): 3.80 4.15 4.88 5.04 6.11 6.37 7.08 7.20 9.80 10.07 14.65 14.70 15.56 15.82 18.68 18.84 22.53 22.67

Further known sources of error: the electrons' incomplete convergence.
